# A shear to the peak of the stress for S98: K2NaCa6Ta6Tl2CuO24

Its self-consistent runs, the preliminary ones and those for corrections included. Energies and band edges depend on the cutoff and k-points, and different programs and functionals share no zero. A gap that is reported also takes in k-points off these meshes
| Program | Functional | Cutoff (eV) | Cell | Å³/atom | k-points | Energy (eV) | Band edges on its mesh (eV) | Pressure (GPa) | Largest force (eV/Å) |
| --- | --- | --- | --- | --- | --- | --- | --- | --- | --- |
| Our DFT code | r2scan+rvv10 | 500 | K2Na1Tl2Ca6Cu1Ta6O24 | 13.433 | 13 | −118384.20935 | 9.0834 10.6796 | −0.008 | 0.0094 |
| Our DFT code | r2scan+rvv10 | 500 | K2Na1Tl2Ca6Cu1Ta6O24 | 13.433 | 42 | −118384.20929 | 9.0942 10.6524 | −0.008 | 0.0092 |
| Our DFT code | r2scan+rvv10 | 500 | K2Na1Tl2Ca6Cu1Ta6O24 | 13.433 | 19 | −118384.19544 | 9.1137 10.6636 | 0.028 | 0.0013 |
| Our DFT code | r2scan+rvv10 | 500 | K2Na1Tl2Ca6Cu1Ta6O24 | 13.567 | 19 | −118384.16637 | 8.9337 10.4899 | −1.003 | 0.0006 |
| Our DFT code | r2scan+rvv10 | 500 | K2Na1Tl2Ca6Cu1Ta6O24 | 13.567 | 19 | −118384.16375 | 8.9654 10.5297 | −1.030 | 0.0017 |
| Our DFT code | r2scan+rvv10 | 500 | K2Na1Tl2Ca6Cu1Ta6O24 | 13.567 | 19 | −118384.16112 | 8.9573 10.5577 | −1.079 | 0.0022 |
| Our DFT code | r2scan+rvv10 | 500 | K2Na1Tl2Ca6Cu1Ta6O24 | 13.433 | 19 | −118384.18693 | 9.1099 10.6563 | 0.006 | 0.0026 |
| Our DFT code | r2scan+rvv10 | 500 | K2Na1Tl2Ca6Cu1Ta6O24 | 13.433 | 19 | −118384.18630 | 9.1206 10.6717 | −0.026 | 0.0007 |
| Our DFT code | r2scan+rvv10 | 500 | K2Na1Tl2Ca6Cu1Ta6O24 | 13.436 | 19 | −118384.19551 | 9.1093 10.6600 | −0.001 | 0.0006 |
| Our DFT code | r2scan+rvv10 | 500 | K2Na1Tl2Ca6Cu1Ta6O24 | 13.446 | 19 | −118383.98744 | 9.1642 10.6697 | 0.079 | 0.0020 |
| Our DFT code | r2scan+rvv10 | 500 | K2Na1Tl2Ca6Cu1Ta6O24 | 13.455 | 19 | −118383.98755 | 9.1536 10.6625 | −0.000 | 0.0010 |
| Our DFT code | r2scan+rvv10 | 500 | K2Na1Tl2Ca6Cu1Ta6O24 | 13.481 | 19 | −118383.33581 | 9.2148 10.6945 | 0.175 | 0.0006 |
| Our DFT code | r2scan+rvv10 | 500 | K2Na1Tl2Ca6Cu1Ta6O24 | 13.503 | 19 | −118383.33668 | 9.1896 10.6758 | 0.009 | 0.0022 |
| Our DFT code | r2scan+rvv10 | 500 | K2Na1Tl2Ca6Cu1Ta6O24 | 13.551 | 19 | −118382.32647 | 9.2503 10.6998 | 0.417 | 0.0112 |
| Our DFT code | r2scan+rvv10 | 500 | K2Na1Tl2Ca6Cu1Ta6O24 | 13.609 | 19 | −118382.34118 | 9.1925 10.6642 | 0.086 | 0.0090 |
| Our DFT code | r2scan+rvv10 | 500 | K2Na1Tl2Ca6Cu1Ta6O24 | 13.627 | 19 | −118382.34033 | 9.1767 10.6564 | −0.002 | 0.0068 |
| Our DFT code | r2scan+rvv10 | 500 | K2Na1Tl2Ca6Cu1Ta6O24 | 13.750 | 19 | −118381.30101 | 9.1409 10.6282 | 0.331 | 0.0072 |
| Our DFT code | r2scan+rvv10 | 500 | K2Na1Tl2Ca6Cu1Ta6O24 | 13.811 | 19 | −118381.32538 | 9.0719 10.5764 | 0.036 | 0.0074 |
| Our DFT code | r2scan+rvv10 | 500 | K2Na1Tl2Ca6Cu1Ta6O24 | 13.824 | 19 | −118381.32931 | 9.0524 10.5601 | −0.027 | 0.0095 |
| Our DFT code | r2scan+rvv10 | 500 | K2Na1Tl2Ca6Cu1Ta6O24 | 13.566 | 19 | −118382.86461 | 9.1771 10.6673 | −0.083 | 0.0079 |
| Our DFT code | r2scan+rvv10 | 500 | K2Na1Tl2Ca6Cu1Ta6O24 | 13.554 | 19 | −118382.86651 | 9.1871 10.6729 | −0.016 | 0.0090 |
| Our DFT code | r2scan+rvv10 | 500 | K2Na1Tl2Ca6Cu1Ta6O24 | 13.590 | 19 | −118382.60657 | 9.1833 10.6655 | −0.022 | 0.0032 |
